# Thermal expansion and heat capacity: Ho2Re3H18, polymorph S10

The nominal charges in Ho2Re3H18 are Ho +3, Re +4 and H -1.

Thermal expansion and heat capacity of polymorph S10, from harmonic phonons in the learned potential
| At 300 K | Value | Error bar | The bar covers |
| --- | --- | --- | --- |
| Volume expansion, first order (10⁻⁶/K) | 26.2 | ±2.2 | supercell, mesh and strain; the two theories; the potential against DFT |
| Volume expansion, quasi-harmonic over volume (10⁻⁶/K) | 28.1 | ±2.2 | the two theories; the fit's range; the potential against DFT |
| Grüneisen parameter, αBV/Cv | 0.94 | ±0.08 | supercell, mesh and strain; the two theories; the potential against DFT |
| Cp (J/(K mol of atoms)) | 10.43 | ±0.02 | supercell, mesh and strain; the expansion's bar |
| Vibrational entropy (J/(K mol of atoms)) | 11.87 | ±0.12 | supercell, mesh and strain; the potential against DFT |
| Static bulk modulus (GPa) | 82.7 | ±0.8 | supercell, mesh and strain; the potential against DFT |
| Bulk modulus, quasi-harmonic over volume (GPa) | 76.9 | ±0.9 | the fit's range; the potential against DFT |
| Cp (J/(g K)) | 0.264 | ±0.001 | supercell, mesh and strain; the expansion's bar |
| Debye temperature of the hot limit, from the mean square frequency (K) | 2160 | not calculated | nothing |

Linear expansion of S10 at 300 K, to first order (10⁻⁶/K)
| Run | Along a | Along b | Along c | Least principal value | Middle | Greatest |
| --- | --- | --- | --- | --- | --- | --- |
| Main | 13.7 | 7.5 | 8.1 | 0.7 | 7.8 | 17.6 |
| Repeated with other settings | 14.0 | 7.3 | 7.6 | 0.9 | 7.5 | 17.4 |

Against temperature
| T (K) | Volume expansion, first order (10⁻⁶/K) | Volume expansion, quasi-harmonic over volume (10⁻⁶/K) | Cp, first order (J/(g K)) | Bulk modulus, quasi-harmonic over volume (GPa) |
| --- | --- | --- | --- | --- |
| 100 | 14.9 | 16.3 | 0.121 | 79.0 |
| 200 | 21.0 | 22.6 | 0.192 | 78.0 |
| 300 | 26.2 | 28.1 | 0.264 | 76.9 |
| 400 | 30.3 | 32.5 | 0.328 | 75.8 |
| 600 | 35.8 | 38.7 | 0.425 | 73.5 |
| 900 | 40.1 | 44.4 | 0.518 | 70.0 |

Sources of the error bar on the first-order volume expansion of S10, added in quadrature
| Source | Arithmetic | Change (10⁻⁶/K) |
| --- | --- | --- |
| supercell, mesh and strain | 25.81 − 26.18 | −0.37 |
| the two theories | 28.09 − 26.18 | 1.91 |
| the potential against DFT | 26.18 × (1.01²/0.98 − 1) | 1.07 |

Limits and warnings
No bar covers anharmonicity beyond the quasi-harmonic level or the functional's error. The test against DFT enters only as overall ratios of the forces in a fixed cell, and strains nothing, so the potential's error can be far over these bars, most of all in the bulk modulus.
In S10 45% of the rms force at 600 K isn't harmonic, so its values at that temperature and above are rough.
For Ho in S10 48% of the rms force isn't harmonic at 100 K, so that element's motion is rough from there.
No separate long-range electric term is added to the phonons, so the splitting of longitudinal from transverse optical modes is missing at Γ and rough near it.
Values above room temperature assume that the phase survives.

Wall time and hardware
The relaxation and the phonons at rest, under strain and at each volume, with their tests, in the learned potential, for S10 (46 atoms in the cell): 41 s on one H100 and 20 CPU cores, both shared with up to five other calculations.
